# Searches of neighbouring compositions: Na4Tl2Zn12Ag3Hg3Au36

DFT here is VASP in r²SCAN+rVV10. “The potential” is a learned interatomic potential.

Zn4Ag3HgAu12, as DFT relaxed it:
P-1; a 5.874, b 7.725, c 15.461, α 102.6, β 95.5, γ 100.4
Zn 2i 0.541 0.196 0.471
Zn 2i 0.293 0.696 0.971
Zn 2i 0.210 0.305 0.029
Zn 2i 0.042 0.194 0.470
Ag 2i 0.335 0.582 0.271
Ag 2i 0.085 0.078 0.772
Ag 2i 0.587 0.083 0.772
Hg 2i 0.837 0.587 0.271
Au 2i 0.615 0.541 0.426
Au 2i 0.762 0.223 0.328
Au 2i 0.549 0.605 0.105
Au 2i 0.883 0.459 0.574
Au 2i 0.202 0.899 0.395
Au 2i 0.366 0.040 0.925
Au 2i 0.516 0.728 0.829
Au 2i 0.948 0.397 0.896
Au 2i 0.264 0.226 0.328
Au 2i 0.697 0.897 0.395
Au 2i 0.867 0.042 0.926
Au 2i 0.013 0.728 0.829
Zn has 9 Au at 2.66–2.88 Å; Ag has 9 Au at 2.84–3.08 Å; Hg has 9 Au at 2.89–3.10 Å; Au–Au contacts of 2.84–2.97 Å.

The relaxation of Zn4Ag3HgAu12 on the coarser k-mesh, printed by the script:
step    energy/eV  volume/Å³  force/(eV/Å)  pressure/GPa  cycles
   1  -1469.18405    651.955        0.1416         3.244      10
   2  -1469.38637    663.611        0.0386         0.615      14
   3  -1469.39858    666.589        0.0208         0.027      13

VASP's OSZICAR for Zn4Ag3HgAu12, on the final 6×5×3 k-mesh:
       N       E                     dE             d eps       ncg     rms          rms(c)
DAV:   1    -0.147132775402E+04   -0.14713E+04   -0.13683E+01 61872   0.649E+01    0.192E+01
DAV:   2    -0.147025395928E+04    0.10738E+01   -0.11485E+01 57024   0.696E+01    0.154E+01
DAV:   3    -0.146905299114E+04    0.12010E+01   -0.29857E+00 58264   0.337E+01    0.118E+01
DAV:   4    -0.146941013348E+04   -0.35714E+00   -0.16935E+00 63192   0.154E+01    0.234E+01
DAV:   5    -0.146925825002E+04    0.15188E+00   -0.12884E+00 68552   0.173E+01    0.748E+00
DAV:   6    -0.146926047670E+04   -0.22267E-02   -0.19059E-01 65816   0.370E+00    0.694E+00
DAV:   7    -0.146926145977E+04   -0.98306E-03   -0.38276E-02 61736   0.166E+00    0.605E+00
DAV:   8    -0.146926053086E+04    0.92890E-03   -0.56861E-03 65192   0.128E+00    0.461E+00
DAV:   9    -0.146925866965E+04    0.18612E-02   -0.62026E-03 68624   0.863E-01    0.267E+00
DAV:  10    -0.146925846276E+04    0.20689E-03   -0.30732E-03 71736   0.369E-01    0.211E+00
DAV:  11    -0.146925863246E+04   -0.16970E-03   -0.31695E-04 45408   0.141E-01    0.219E+00
DAV:  12    -0.146925846825E+04    0.16421E-03   -0.22812E-04 46216   0.266E-01    0.181E+00
DAV:  13    -0.146925759694E+04    0.87131E-03   -0.38712E-03 66344   0.601E-01    0.285E-01
DAV:  14    -0.146925769886E+04   -0.10192E-03   -0.64305E-04 66208   0.123E-01    0.252E-01
DAV:  15    -0.146925765806E+04    0.40800E-04   -0.13792E-05 25096   0.893E-02    0.167E-01
DAV:  16    -0.146925759735E+04    0.60706E-04   -0.13044E-04 30840   0.244E-01    0.120E-01
DAV:  17    -0.146925758201E+04    0.15339E-04   -0.17453E-04 49832   0.145E-01    0.738E-02
DAV:  18    -0.146925758517E+04   -0.31600E-05   -0.22038E-05 24576   0.343E-02
   1 F= -.14692576E+04 E0= -.14692269E+04  d E =-.613597E-01

ZnHgAu3, as DFT relaxed it:
P21/m; a 6.544, b 4.055, c 6.645, α 90.0, β 92.3, γ 90.0
Zn 2e 0.321 0.750 0.561
Hg 2e 0.825 0.250 0.036
Au 2e 0.556 0.750 0.198
Au 2e 0.281 0.250 0.299
Au 2e 0.030 0.250 0.658
Zn has 9 Au at 2.67–2.91 Å; Hg has 9 Au at 2.89–3.40 Å; Au–Au contacts of 2.81–2.95 Å.

The relaxation of ZnHgAu3 on the coarser k-mesh, printed by the script:
step   energy/eV  volume/Å³  force/(eV/Å)  pressure/GPa  cycles
   1  -411.55553    168.974         0.236         3.836      10
   2  -411.66802    173.786         0.079         0.588      13
   3  -411.68257    175.355        0.0481        -0.076      14
   4  -411.69027    176.231        0.0383        -0.027      14
   5  -411.69154    176.233        0.0199         0.072      13

VASP's OSZICAR for ZnHgAu3, on the final 8×5×5 k-mesh:
       N       E                     dE             d eps       ncg     rms          rms(c)
DAV:   1    -0.411767422050E+03   -0.41177E+03   -0.40831E+00 18112   0.688E+01    0.850E+00
DAV:   2    -0.411658112968E+03    0.10931E+00   -0.24805E+00 23336   0.432E+01    0.821E+00
DAV:   3    -0.411661819137E+03   -0.37062E-02   -0.25039E-01 26976   0.879E+00    0.561E+00
DAV:   4    -0.411663114196E+03   -0.12951E-02   -0.60011E-02 26504   0.229E+00    0.462E-01
DAV:   5    -0.411661133484E+03    0.19807E-02   -0.99005E-03 25504   0.139E+00    0.128E-01
DAV:   6    -0.411661290718E+03   -0.15723E-03   -0.10330E-03 26992   0.343E-01    0.796E-02
DAV:   7    -0.411661303866E+03   -0.13148E-04   -0.11046E-04 22008   0.198E-01    0.411E-02
DAV:   8    -0.411661300059E+03    0.38076E-05   -0.11242E-05 12072   0.124E-01    0.915E-03
DAV:   9    -0.411661301719E+03   -0.16601E-05   -0.37413E-06  9152   0.381E-02
   1 F= -.41166130E+03 E0= -.41165264E+03  d E =-.173222E-01

NaZn4Ag3Au12, as DFT relaxed it:
P-1; a 5.882, b 7.560, c 15.160, α 90.0, β 79.8, γ 90.0
Na 2i 0.298 0.118 0.656
Zn 2i 0.307 0.635 0.641
Zn 2i 0.198 0.365 0.360
Zn 2i 0.692 0.629 0.866
Zn 2i 0.192 0.629 0.863
Ag 2i 0.201 0.882 0.346
Ag 2i 0.702 0.122 0.841
Ag 2i 0.201 0.122 0.844
Au 2i 0.099 0.863 0.547
Au 2i 0.406 0.614 0.439
Au 2i 0.500 0.836 0.753
Au 2i 0.600 0.128 0.051
Au 2i 0.094 0.389 0.563
Au 2i 0.398 0.134 0.453
Au 2i 0.501 0.415 0.752
Au 2i 0.597 0.621 0.058
Au 2i 0.997 0.837 0.751
Au 2i 0.099 0.128 0.052
Au 2i 0.997 0.415 0.752
Au 2i 0.097 0.622 0.057
Na has 9 Au at 2.86–3.07 Å; Zn has 9 Au at 2.64–3.05 Å; Ag has 9 Au at 2.83–3.12 Å; Au–Au contacts of 2.83–3.07 Å.

The relaxation of NaZn4Ag3Au12 on the coarser k-mesh, printed by the script:
step    energy/eV  volume/Å³  force/(eV/Å)  pressure/GPa  cycles
   1  -1379.63201    650.349         0.169         2.769      13
   2  -1379.81201    657.933        0.0735         1.041      14
   3  -1379.86807    661.298        0.0186         0.387      15
   4   -1379.8735     663.32        0.0132         0.119      15
   5  -1379.87241    664.531          0.03        -0.197      15
   6   -1379.8736    663.828        0.0456         0.213      21
   7  -1379.66784     676.91        0.2511        -1.973      14
   8  -1379.87171    664.809        0.0243        -0.153      15
   9  -1379.87352    663.828        0.0075        -0.038      13
  10  -1379.87368    663.569        0.0076         0.052      18

VASP's OSZICAR for NaZn4Ag3Au12, on the final 6×5×3 k-mesh:
       N       E                     dE             d eps       ncg     rms          rms(c)
DAV:   1    -0.138800491070E+04   -0.13880E+04   -0.25677E+01 53244   0.931E+01    0.219E+01
DAV:   2    -0.138436023078E+04    0.36447E+01   -0.41140E+01 55464   0.951E+01    0.239E+01
DAV:   3    -0.137955187497E+04    0.48084E+01   -0.13147E+01 66420   0.452E+01    0.159E+01
DAV:   4    -0.138019906939E+04   -0.64719E+00   -0.39055E+00 58992   0.124E+01    0.233E+01
DAV:   5    -0.138006509761E+04    0.13397E+00   -0.29140E-01 62628   0.457E+00    0.197E+01
DAV:   6    -0.137990729879E+04    0.15780E+00   -0.40911E-01 65796   0.644E+00    0.106E+01
DAV:   7    -0.137991834701E+04   -0.11048E-01   -0.33591E-01 65748   0.670E+00    0.483E+00
DAV:   8    -0.137989725033E+04    0.21097E-01   -0.92472E-02 66588   0.230E+00    0.337E+00
DAV:   9    -0.137988910458E+04    0.81458E-02   -0.49925E-02 66732   0.162E+00    0.120E+00
DAV:  10    -0.137988866187E+04    0.44270E-03   -0.77631E-03 59100   0.158E+00    0.781E-01
DAV:  11    -0.137988826356E+04    0.39832E-03   -0.38482E-03 63084   0.387E-01    0.649E-01
DAV:  12    -0.137988900866E+04   -0.74511E-03   -0.66034E-04 57960   0.464E-01    0.971E-01
DAV:  13    -0.137988816792E+04    0.84075E-03   -0.20754E-03 51576   0.103E+00    0.617E-01
DAV:  14    -0.137988721330E+04    0.95462E-03   -0.29984E-03 64920   0.662E-01    0.148E-01
DAV:  15    -0.137988719282E+04    0.20478E-04   -0.82656E-04 63072   0.196E-01    0.147E-01
DAV:  16    -0.137988720377E+04   -0.10953E-04   -0.72295E-05 27132   0.640E-02
   1 F= -.13798872E+04 E0= -.13798635E+04  d E =-.473702E-01

TlZn4Ag3Au12, as DFT relaxed it:
P1; a 5.890, b 7.819, c 15.465, α 103.0, β 95.7, γ 100.8
Tl 0.429 0.679 0.051
Tl 0.220 0.054 0.840
Zn 0.907 0.238 0.398
Zn 0.482 0.589 0.352
Zn 0.015 0.439 0.642
Zn 0.598 0.818 0.590
Zn 0.404 0.240 0.399
Zn 0.981 0.586 0.354
Zn 0.517 0.436 0.641
Zn 0.097 0.817 0.590
Ag 0.789 0.999 0.158
Ag 0.141 0.709 0.888
Ag 0.718 0.051 0.835
Ag 0.280 0.994 0.156
Ag 0.856 0.338 0.103
Ag 0.651 0.718 0.886
Au 0.714 0.642 0.214
Au 0.353 0.326 0.102
Au 0.510 0.026 0.999
Au 0.822 0.854 0.450
Au 0.562 0.959 0.310
Au 0.638 0.304 0.264
Au 0.937 0.095 0.680
Au 0.674 0.176 0.531
Au 0.750 0.523 0.500
Au 0.066 0.367 0.944
Au 0.794 0.405 0.785
Au 0.856 0.730 0.718
Au 0.207 0.642 0.214
Au 0.930 0.685 0.052
Au 0.996 0.021 0.999
Au 0.321 0.853 0.451
Au 0.065 0.959 0.311
Au 0.139 0.308 0.265
Au 0.442 0.095 0.680
Au 0.173 0.177 0.533
Au 0.252 0.524 0.503
Au 0.583 0.372 0.943
Au 0.296 0.412 0.785
Au 0.363 0.732 0.719
Tl has 8 or 9 Au at 2.93–3.10 Å; Zn has 8 or 9 Au at 2.66–3.10 Å; Ag has 8 to 11 Au at 2.84–3.07 Å; Au–Au contacts of 2.82–3.04 Å.

The relaxation of TlZn4Ag3Au12 on the coarser k-mesh, printed by the script:
step    energy/eV  volume/Å³  force/(eV/Å)  pressure/GPa  cycles
   1   -1476.2439    658.476        0.2119         3.142      19
   2  -1476.46316    672.681          0.05         0.314      15
   3  -1476.47266    674.812        0.0284        -0.094      14
   4  -1476.47653    674.993        0.0131        -0.047      15
   5  -1476.31973    674.993        0.0836         0.068      13
   6  -1476.36681    674.554        0.0571          0.02      13
   7  -1476.37804    673.897         0.042         0.094      13
   8  -1476.38021    674.346        0.0161         0.042      15

VASP's OSZICAR for TlZn4Ag3Au12, on the final 6×5×3 k-mesh:
       N       E                     dE             d eps       ncg     rms          rms(c)
DAV:   1    -0.147695531482E+04   -0.14770E+04   -0.16550E+01 59172   0.275E+01    0.168E+01
DAV:   2    -0.147638937811E+04    0.56594E+00   -0.29978E+00 66864   0.223E+01    0.127E+01
DAV:   3    -0.147646508961E+04   -0.75712E-01   -0.83696E-01 65784   0.166E+01    0.439E+00
DAV:   4    -0.147641535936E+04    0.49730E-01   -0.36270E-01 67032   0.108E+01    0.776E-01
DAV:   5    -0.147640305346E+04    0.12306E-01   -0.97392E-02 61128   0.357E+00    0.800E-01
DAV:   6    -0.147640322213E+04   -0.16867E-03   -0.34294E-02 62268   0.193E+00    0.332E-01
DAV:   7    -0.147640330854E+04   -0.86414E-04   -0.55162E-03 60708   0.977E-01    0.179E-01
DAV:   8    -0.147640341249E+04   -0.10395E-03   -0.14701E-03 48840   0.494E-01    0.153E-01
DAV:   9    -0.147640348813E+04   -0.75635E-04   -0.67560E-04 45708   0.301E-01    0.138E-01
DAV:  10    -0.147640350361E+04   -0.15482E-04   -0.23036E-04 43836   0.168E-01    0.100E-01
DAV:  11    -0.147640348304E+04    0.20563E-04   -0.92906E-05 27468   0.195E-01    0.238E-02
DAV:  12    -0.147640347507E+04    0.79763E-05   -0.46302E-05 28080   0.925E-02
   1 F= -.14764035E+04 E0= -.14763802E+04  d E =-.465380E-01

ZnAgAu3, as DFT relaxed it:
P-1; a 2.941, b 7.577, c 7.746, α 104.1, β 99.7, γ 90.3
Zn 2i 0.887 0.441 0.277
Ag 2i 0.100 0.043 0.687
Au 2i 0.300 0.155 0.103
Au 2i 0.307 0.650 0.115
Au 2i 0.504 0.712 0.501
Zn has 9 Au at 2.66–2.90 Å; Ag has 9 Au at 2.84–3.08 Å; Au–Au contacts of 2.87–2.94 Å.

The relaxation of ZnAgAu3 on the coarser k-mesh, printed by the script:
step   energy/eV  volume/Å³  force/(eV/Å)  pressure/GPa  cycles
   1  -352.43439     169.64        0.0712        -3.736       9
   2  -352.51084    164.481        0.0347         0.369      12
   3   -352.5137    164.308        0.0173         0.422      12
   4  -352.51776    164.915        0.0093        -0.103      14
   5  -352.51841    164.874        0.0045        -0.011      15
   6  -352.51862    164.814        0.0047         0.071      13

VASP's OSZICAR for ZnAgAu3, on the final 12×5×5 k-mesh:
       N       E                     dE             d eps       ncg     rms          rms(c)
DAV:   1    -0.352523897725E+03   -0.35252E+03   -0.34961E+00 52640   0.233E+01    0.943E+00
DAV:   2    -0.352462862424E+03    0.61035E-01   -0.42070E-01 59176   0.136E+01    0.653E+00
DAV:   3    -0.352467669971E+03   -0.48075E-02   -0.98633E-02 58672   0.773E+00    0.461E-01
DAV:   4    -0.352462636244E+03    0.50337E-02   -0.29542E-02 50752   0.562E+00    0.258E-01
DAV:   5    -0.352462931369E+03   -0.29513E-03   -0.67286E-03 61864   0.110E+00    0.986E-02
DAV:   6    -0.352462975865E+03   -0.44496E-04   -0.51203E-04 60840   0.293E-01    0.564E-02
DAV:   7    -0.352462995179E+03   -0.19314E-04   -0.92406E-05 45608   0.109E-01    0.119E-02
DAV:   8    -0.352462991100E+03    0.40786E-05   -0.63454E-06 23832   0.637E-02    0.678E-03
DAV:   9    -0.352462989896E+03    0.12047E-05   -0.50045E-06 21840   0.266E-02
   1 F= -.35246299E+03 E0= -.35245621E+03  d E =-.135644E-01

Ag2Hg5, as DFT relaxed it:
P4/mbm; a 9.844, b 9.844, c 3.092, α 90.0, β 90.0, γ 90.0
Ag 4h 0.685 0.185 0.500
Hg 2d 0.500 0.000 0.000
Hg 8i 0.204 0.058 0.000
Ag has 12 neighbours at 2.97–3.09 Å; Hg has 10 neighbours at 2.95–3.31 Å.

The relaxation of Ag2Hg5 on the coarser k-mesh, printed by the script:
step   energy/eV  volume/Å³  force/(eV/Å)  pressure/GPa  cycles
   1  -561.34528    309.916         0.039        -1.845      10
   2   -561.4153    303.757        0.0504        -0.898      12
   3  -561.50462    299.181        0.0313         0.003      12
   4  -561.50754    297.905        0.0256         0.323      14
   5  -561.50962    299.025        0.0067         0.113      15
   6  -561.50982      299.4        0.0239         0.249      14
   7  -561.48369    304.965        0.0613        -0.918      13
   8  -561.50935    299.829        0.0066        -0.047      13
   9  -561.50978    299.612        0.0018         0.129      16

VASP's OSZICAR for Ag2Hg5, on the final 11×4×4 k-mesh:
       N       E                     dE             d eps       ncg     rms          rms(c)
DAV:   1    -0.561675319183E+03   -0.56168E+03   -0.35364E+00 15320   0.156E+01    0.336E+00
DAV:   2    -0.561629562741E+03    0.45756E-01   -0.37829E-01 18552   0.450E+00    0.159E+00
DAV:   3    -0.561624838808E+03    0.47239E-02   -0.61469E-02 17776   0.122E+00    0.585E-01
DAV:   4    -0.561624177681E+03    0.66113E-03   -0.35676E-03 15096   0.547E-01    0.271E-01
DAV:   5    -0.561624078511E+03    0.99169E-04   -0.60791E-04 16840   0.178E-01    0.116E-01
DAV:   6    -0.561623985470E+03    0.93041E-04   -0.18771E-04 17168   0.742E-02    0.377E-02
DAV:   7    -0.561623996588E+03   -0.11118E-04   -0.11909E-05  9256   0.226E-02    0.209E-02
DAV:   8    -0.561624002909E+03   -0.63212E-05   -0.43574E-06  7232   0.127E-02    0.270E-03
DAV:   9    -0.561624007018E+03   -0.41086E-05   -0.15627E-06  6920   0.123E-02
   1 F= -.56162401E+03 E0= -.56161200E+03  d E =-.240182E-01

Ag6HgAu5, as DFT relaxed it:
Cmmm; a 4.137, b 12.233, c 8.245, α 90.0, β 90.0, γ 90.0
Ag 8n 0.000 0.168 0.253
Ag 4l 0.500 0.000 0.746
Hg 2a 0.000 0.000 0.000
Au 4j 0.000 0.334 0.500
Au 4i 0.500 0.168 0.000
Au 2d 0.000 0.000 0.500
Ag has 6 or 7 Au at 2.87–2.94 Å; Hg has 4 Au at 2.92 Å; Au–Au contacts of 2.88–2.91 Å.

The relaxation of Ag6HgAu5 on the coarser k-mesh, printed by the script:
step   energy/eV  volume/Å³  force/(eV/Å)  pressure/GPa  cycles
   1  -409.12328    214.929         0.051        -3.542       9
   2  -409.19602    208.061          0.01         0.328      13
   3  -409.19678    208.612        0.0038         0.018      13

VASP's OSZICAR for Ag6HgAu5, on the final 9×6×4 k-mesh:
       N       E                     dE             d eps       ncg     rms          rms(c)
DAV:   1    -0.409250230049E+03   -0.40925E+03   -0.38826E+00 29872   0.148E+01    0.749E+00
DAV:   2    -0.409178014412E+03    0.72216E-01   -0.41893E-01 40232   0.623E+00    0.560E+00
DAV:   3    -0.409181561362E+03   -0.35469E-02   -0.13270E-01 39160   0.278E+00    0.784E-01
DAV:   4    -0.409175482408E+03    0.60790E-02   -0.29780E-02 34416   0.202E+00    0.138E-01
DAV:   5    -0.409175778945E+03   -0.29654E-03   -0.27208E-03 38336   0.561E-01    0.608E-02
DAV:   6    -0.409175837002E+03   -0.58058E-04   -0.17946E-04 38296   0.144E-01    0.368E-02
DAV:   7    -0.409175872018E+03   -0.35016E-04   -0.23476E-05 24992   0.550E-02    0.169E-02
DAV:   8    -0.409175877139E+03   -0.51214E-05   -0.42993E-06 13288   0.337E-02    0.600E-03
DAV:   9    -0.409175879906E+03   -0.27666E-05   -0.31183E-06 13032   0.170E-02
   1 F= -.40917588E+03 E0= -.40916653E+03  d E =-.187063E-01

Hg2Au, as DFT relaxed it:
I4/mcm; a 6.902, b 6.902, c 5.491, α 90.0, β 90.0, γ 90.0
Hg 8h 0.848 0.348 0.500
Au 4a 0.000 0.000 0.750
Hg has 4 Au at 2.96 Å; Au–Au contacts of 2.75 Å.

The relaxation of Hg2Au on the coarser k-mesh, printed by the script:
step   energy/eV  volume/Å³  force/(eV/Å)  pressure/GPa  cycles
   1  -293.63811    134.932        0.0119        -2.123      11
   2   -293.6615    132.249         0.011        -0.906      11
   3  -293.66669    130.414        0.0395         0.246      11
   4  -293.66874    130.511        0.0134         0.187      11
   5  -293.66886    130.791        0.0008         0.018      10

VASP's OSZICAR for Hg2Au, on the final 8×7×7 k-mesh:
       N       E                     dE             d eps       ncg     rms          rms(c)
DAV:   1    -0.293780126625E+03   -0.29378E+03   -0.23093E+00 26080   0.143E+01    0.281E+00
DAV:   2    -0.293597476067E+03    0.18265E+00   -0.53690E-01 29632   0.125E+01    0.408E+00
DAV:   3    -0.293604943309E+03   -0.74672E-02   -0.90843E-02 28296   0.235E+00    0.313E+00
DAV:   4    -0.293607248901E+03   -0.23056E-02   -0.21043E-02 27576   0.252E+00    0.480E-01
DAV:   5    -0.293603257939E+03    0.39910E-02   -0.89611E-03 27472   0.144E+00    0.206E-01
DAV:   6    -0.293603375017E+03   -0.11708E-03   -0.12945E-03 27712   0.233E-01    0.105E-01
DAV:   7    -0.293603356305E+03    0.18713E-04   -0.17101E-04 26832   0.183E-01    0.260E-02
DAV:   8    -0.293603362352E+03   -0.60476E-05   -0.24917E-05 20384   0.433E-02    0.152E-02
DAV:   9    -0.293603363317E+03   -0.96470E-06   -0.17368E-06 10992   0.263E-02
   1 F= -.29360336E+03 E0= -.29359885E+03  d E =-.903185E-02

Tl, as DFT relaxed it:
Im-3m; a 3.885, b 3.885, c 3.885, α 90.0, β 90.0, γ 90.0
Tl 2a 0.000 0.000 0.000
Tl has 14 neighbours at 3.36–3.89 Å.

The relaxation of Tl on the coarser k-mesh, printed by the script:
step  energy/eV  volume/Å³  force/(eV/Å)  pressure/GPa  cycles
   1  -52.57913     30.512             0        -1.212       7
   2  -52.58264     29.906             0         -0.61      10
   3  -52.58364     29.322             0         0.059      10

VASP's OSZICAR for Tl, on the final 12×12×12 k-mesh:
       N       E                     dE             d eps       ncg     rms          rms(c)
DAV:   1    -0.526153099177E+02   -0.52615E+02   -0.31772E-01  5248   0.681E+00    0.540E-01
DAV:   2    -0.526028544461E+02    0.12455E-01   -0.26650E-02  5520   0.201E+00    0.164E-01
DAV:   3    -0.526021131016E+02    0.74134E-03   -0.39083E-03  5744   0.757E-01    0.598E-02
DAV:   4    -0.526021539280E+02   -0.40826E-04   -0.16925E-04  5648   0.789E-02    0.691E-03
DAV:   5    -0.526021567197E+02   -0.27917E-05   -0.25215E-06  6144   0.819E-03    0.240E-03
DAV:   6    -0.526021594449E+02   -0.27251E-05   -0.12730E-06  6592   0.395E-03    0.755E-04
DAV:   7    -0.526021595793E+02   -0.13443E-06   -0.11845E-08  3488   0.656E-04
   1 F= -.52602160E+02 E0= -.52600231E+02  d E =-.385712E-02

The lowest states of the two searches for ZnAgAu3, in the potential:
group  atoms  Å³/atom  meV/atom
C2/m      10    16.14       0.0
Pmn21     20    16.16       4.2
Cm        30    16.14       4.4
Pmc21     20    16.14       4.4
Pmc21     20    16.14       4.4
Pm        20    16.16       4.6
Pm        20    16.16       4.6
Pnma      20    16.16       4.6
Pnma      20    16.16       4.6
Pm        20    16.17       5.4
Pm        20    16.16       5.4
Pm        20    16.16       5.4

The lowest of them:
C2/m; a 15.135, b 2.886, c 7.638, α 90.0, β 104.7, γ 90.0
Zn 4i 0.391 0.000 0.443
Ag 4i 0.095 0.500 0.045
Au 4i 0.301 0.500 0.155
Au 4i 0.194 0.000 0.351
Au 4i 0.001 0.000 0.719
Zn has 9 Au at 2.68–2.88 Å; Ag has 9 Au at 2.83–3.02 Å; Au–Au contacts of 2.85–2.91 Å.

The lowest states of the two searches for NaZnAu3, in the potential:
group    atoms  Å³/atom  meV/atom
C2          10    17.75       0.0
C2          10    17.75       0.0
P212121     20    17.69       1.0
P21         20    17.78       2.0
Cmcm        10    17.64       5.9
Pna21       20    17.73       6.1
P1          20    17.75       8.6
C2/m        10    18.36       9.2
Pnma        20    17.98       9.3
P1          30    17.79      10.5
I4/m        20    17.94      10.7
P1          20    17.95      11.3

The lowest of them:
C2; a 9.370, b 5.244, c 8.073, α 90.0, β 116.5, γ 90.0
Na 4c 0.359 0.757 0.577
Zn 4c 0.297 0.493 0.175
Au 2b 0.500 0.276 0.500
Au 2a 0.000 0.253 0.000
Au 4c 0.308 0.986 0.189
Au 4c 0.443 0.249 0.807
Na has 10 Au at 3.04–3.27 Å; Zn has 7 Au at 2.58–2.80 Å; Au–Au contacts of 2.67–3.08 Å.

The lowest states of the two searches for TlZnAu3, in the potential:
group  atoms  Å³/atom  meV/atom
P-1       30    18.25       0.0
P-1       30    18.24       0.3
P1        60    18.25       0.5
P-1       30    18.21       0.5
P21/m     30    18.19       0.6
P1        30    18.25       0.9
P21/m     20    18.40      10.0
P21/m     20    18.66      13.4
P21       60    18.13      17.4
P1        40    18.42      18.3
P21       40    18.21      18.7
P21       60    18.14      19.1

The lowest of them:
P1; a 3.039, b 10.138, c 18.168, α 101.0, β 94.7, γ 90.0
Tl 0.668 0.432 0.067
Tl 0.579 0.218 0.908
Tl 0.677 0.115 0.093
Tl 0.588 0.901 0.934
Tl 0.670 0.770 0.082
Tl 0.581 0.562 0.919
Zn 0.943 0.963 0.632
Zn 0.306 0.033 0.353
Zn 0.933 0.618 0.612
Zn 0.324 0.715 0.389
Zn 0.951 0.300 0.648
Zn 0.313 0.369 0.368
Au 0.850 0.218 0.443
Au 0.769 0.186 0.279
Au 0.026 0.368 0.803
Au 0.487 0.146 0.722
Au 0.399 0.780 0.542
Au 0.229 0.964 0.198
Au 0.854 0.930 0.451
Au 0.775 0.819 0.291
Au 0.028 0.990 0.806
Au 0.476 0.802 0.701
Au 0.403 0.403 0.551
Au 0.224 0.629 0.187
Au 0.858 0.551 0.459
Au 0.780 0.531 0.300
Au 0.032 0.704 0.814
Au 0.481 0.514 0.710
Au 0.406 0.115 0.558
Au 0.229 0.343 0.195
Tl has 4 or 5 Au at 2.99–3.32 Å; Zn has 9 Au at 2.69–3.11 Å; Au–Au contacts of 2.84–3.04 Å.

The lowest states of the two searches for ZnHgAu3, in the potential:
group  atoms  Å³/atom  meV/atom
P21/m     10    16.90       0.0
Cm        30    16.86       2.7
P21/c     20    16.88       3.0
C2/m      30    16.82       3.4
Cm        15    16.83       3.5
Cm        30    16.82       4.3
C2/m      20    16.88       4.6
Cm        15    16.86       4.9
Cm        15    16.86       4.9
Pm        30    16.90       5.1
P21/m     30    16.89       5.2
Cm        30    16.84       5.2

The lowest of them:
P21/m; a 6.386, b 4.010, c 6.608, α 90.0, β 93.0, γ 90.0
Zn 2e 0.552 0.250 0.337
Hg 2e 0.047 0.750 0.837
Au 2e 0.176 0.250 0.550
Au 2e 0.278 0.750 0.271
Au 2e 0.652 0.750 0.040
Zn has 9 Au at 2.68–2.90 Å; Hg has 9 Au at 2.86–3.16 Å; Au–Au contacts of 2.82–3.06 Å.

The lowest states of the two searches for NaZn2HgAu6, in the potential:
group   atoms  Å³/atom  meV/atom
P-1        20    16.81       0.0
P1         10    17.47       0.4
P1         30    17.47       2.1
P1         30    16.89       2.4
P-1        20    16.88       2.5
P-1        20    17.06       4.1
P6/mmm     10    18.22       4.2
Pmna       20    18.03       4.2
P21        20    17.61       6.3
P21        20    17.58       7.1
P1         20    17.39       8.1
Pm         20    17.50       8.7

The lowest of them:
P-1; a 4.785, b 5.859, c 12.205, α 97.0, β 98.1, γ 90.0
Na 2i 0.720 0.231 0.421
Zn 2i 0.160 0.670 0.176
Zn 2i 0.837 0.831 0.822
Hg 2i 0.278 0.268 0.572
Au 2i 0.339 0.074 0.795
Au 2i 0.661 0.428 0.206
Au 2i 0.803 0.533 0.643
Au 2i 0.197 0.963 0.358
Au 2i 0.252 0.375 0.000
Au 2i 0.749 0.126 0.003
Na has 8 Au at 2.91–3.03 Å; Zn has 9 Au at 2.62–2.88 Å; Hg has 8 Au at 2.92–3.04 Å; Au–Au contacts of 2.79–3.08 Å.

The lowest states of the two searches for NaTlZn2Au6, in the potential:
group  atoms  Å³/atom  meV/atom
P1        20    17.90       0.0
P1        20    17.91       1.0
P1        20    17.86       4.6
P1        10    17.84       6.0
P1        10    17.84       6.1
P1        20    17.99       7.0
P1        20    17.91       8.5
C2        20    17.86       8.7
P1        30    17.87       8.9
P1        30    17.88       9.3
P1        20    17.97      11.3
P-1       20    17.95      11.9

The lowest of them:
P1; a 5.269, b 5.442, c 12.524, α 93.9, β 90.4, γ 92.4
Na 0.475 0.318 0.263
Na 0.486 0.935 0.749
Tl 0.009 0.890 0.595
Tl 0.009 0.365 0.419
Zn 0.731 0.856 0.345
Zn 0.737 0.410 0.669
Zn 0.767 0.835 0.988
Zn 0.192 0.450 0.019
Au 0.536 0.133 0.506
Au 0.522 0.633 0.507
Au 0.977 0.071 0.178
Au 0.998 0.679 0.820
Au 0.974 0.574 0.196
Au 0.967 0.182 0.837
Au 0.492 0.468 0.853
Au 0.485 0.781 0.157
Au 0.279 0.963 0.980
Au 0.684 0.316 0.037
Au 0.228 0.866 0.354
Au 0.230 0.386 0.657
Na has 11 Au at 2.93–3.43 Å; Tl has 9 Au at 2.95–3.34 Å; Zn has 7 or 9 Au at 2.56–3.05 Å (uncounted ones from 3.14); Au–Au contacts of 2.71–3.11 Å.

The lowest states of the two searches for NaZn4Ag3Au12, in the potential:
group  atoms  Å³/atom  meV/atom
P-1       40    16.26       0.0
P-1       40    16.26       0.2
P-1       40    16.26       0.3
P1        20    16.25       0.5
P-1       40    16.26       0.6
Pm        20    16.29       0.7
Pm        20    16.36       7.9
P2/m      40    16.35       7.9
Pm        20    16.24       8.0
C2/m      40    16.32       8.4
Pm        20    16.24       8.5
Pm        20    16.24       8.7

The lowest of them:
P-1; a 5.743, b 7.708, c 14.970, α 90.0, β 79.0, γ 90.0
Na 2i 0.297 0.120 0.655
Zn 2i 0.305 0.631 0.642
Zn 2i 0.197 0.369 0.359
Zn 2i 0.693 0.627 0.864
Zn 2i 0.194 0.627 0.861
Ag 2i 0.203 0.881 0.346
Ag 2i 0.703 0.123 0.843
Ag 2i 0.202 0.122 0.846
Au 2i 0.100 0.866 0.548
Au 2i 0.404 0.616 0.442
Au 2i 0.500 0.840 0.752
Au 2i 0.600 0.128 0.050
Au 2i 0.094 0.384 0.560
Au 2i 0.399 0.133 0.451
Au 2i 0.501 0.409 0.751
Au 2i 0.597 0.623 0.056
Au 2i 0.998 0.840 0.751
Au 2i 0.099 0.128 0.052
Au 2i 0.998 0.409 0.752
Au 2i 0.097 0.623 0.056
Na has 9 Au at 2.86–3.01 Å; Zn has 9 Au at 2.66–2.96 Å; Ag has 9 Au at 2.83–3.05 Å; Au–Au contacts of 2.82–3.00 Å.

The lowest states of the two searches for TlZn4Ag3Au12, in the potential:
group  atoms  Å³/atom  meV/atom
P1        40    16.46       0.0
Pm        20    16.48       0.2
Pm        20    16.50       0.3
P-1       40    16.46       0.5
P-1       40    16.46       0.6
P1        40    16.46       0.8
Pm        20    16.48       0.9
P1        40    16.47       1.2
P1        40    16.46       1.8
P-1       40    16.49       2.3
Pm        40    16.49       2.6
Pm        40    16.48       2.7

The lowest of them:
P1; a 5.839, b 7.710, c 15.404, α 102.4, β 95.4, γ 100.9
Tl 0.429 0.678 0.049
Tl 0.221 0.058 0.841
Zn 0.904 0.228 0.398
Zn 0.483 0.591 0.350
Zn 0.018 0.447 0.642
Zn 0.598 0.819 0.590
Zn 0.402 0.227 0.399
Zn 0.981 0.589 0.351
Zn 0.519 0.445 0.642
Zn 0.099 0.818 0.590
Ag 0.787 0.994 0.156
Ag 0.142 0.712 0.889
Ag 0.720 0.055 0.838
Ag 0.280 0.992 0.154
Ag 0.856 0.333 0.102
Ag 0.651 0.718 0.888
Au 0.711 0.636 0.209
Au 0.354 0.326 0.102
Au 0.507 0.026 0.998
Au 0.824 0.860 0.450
Au 0.559 0.948 0.306
Au 0.637 0.299 0.263
Au 0.939 0.098 0.683
Au 0.676 0.179 0.536
Au 0.750 0.522 0.497
Au 0.068 0.369 0.944
Au 0.795 0.409 0.787
Au 0.859 0.738 0.723
Au 0.205 0.636 0.208
Au 0.929 0.682 0.050
Au 0.997 0.022 0.998
Au 0.324 0.860 0.450
Au 0.060 0.947 0.306
Au 0.138 0.302 0.264
Au 0.444 0.098 0.684
Au 0.175 0.179 0.538
Au 0.252 0.522 0.497
Au 0.582 0.371 0.944
Au 0.296 0.413 0.786
Au 0.364 0.739 0.724
Tl has 8 or 9 Au at 2.90–3.04 Å; Zn has 9 Au at 2.67–3.07 Å; Ag has 8 to 11 Au at 2.82–3.01 Å; Au–Au contacts of 2.80–2.99 Å; Tl–Ag contacts of 2.88 Å.

The lowest states of the two searches for Zn4Ag3HgAu12, in the potential:
group  atoms  Å³/atom  meV/atom
P-1       40    16.30       0.0
P-1       40    16.30       0.0
P1        40    16.30       0.1
P-1       40    16.30       0.2
P-1       40    16.30       2.1
P1        40    16.30       3.6
Pm        20    16.33       4.5
Pm        20    16.32       5.2
Pm        20    16.34       5.3
Cm        20    16.28       5.8
Pm        20    16.34       6.5
Pm        20    16.32       6.6

The lowest of them:
P-1; a 5.799, b 7.722, c 15.341, α 102.6, β 95.4, γ 100.8
Zn 2i 0.541 0.192 0.472
Zn 2i 0.291 0.693 0.972
Zn 2i 0.210 0.308 0.028
Zn 2i 0.041 0.191 0.471
Ag 2i 0.338 0.582 0.272
Ag 2i 0.088 0.080 0.773
Ag 2i 0.589 0.083 0.773
Hg 2i 0.840 0.585 0.272
Au 2i 0.615 0.537 0.426
Au 2i 0.762 0.222 0.327
Au 2i 0.552 0.608 0.107
Au 2i 0.883 0.463 0.574
Au 2i 0.198 0.895 0.392
Au 2i 0.365 0.037 0.925
Au 2i 0.515 0.727 0.828
Au 2i 0.945 0.393 0.893
Au 2i 0.263 0.224 0.327
Au 2i 0.695 0.894 0.392
Au 2i 0.866 0.038 0.926
Au 2i 0.012 0.727 0.828
Zn has 9 Au at 2.68–2.88 Å; Ag has 9 Au at 2.82–3.03 Å; Hg has 9 Au at 2.86–3.07 Å; Au–Au contacts of 2.85–2.94 Å.

The lowest states of the two searches for NaTlZn6Ag3HgAu18, in the potential:
group  atoms  Å³/atom  meV/atom
P1        60    16.55       0.0
P1        30    16.55       0.1
P1        30    16.55       0.1
P1        60    16.55       0.1
P1        30    16.54       0.1
P1        30    16.54       0.1
P1        60    16.55       0.2
P1        30    16.55       0.2
P1        60    16.55       0.2
P1        30    16.55       0.3
P1        60    16.55       0.3
P1        30    16.54       0.4

The lowest of them:
P1; a 7.743, b 9.678, c 13.989, α 86.4, β 89.0, γ 71.6
Na 0.693 0.791 0.836
Na 0.304 0.210 0.167
Tl 0.688 0.622 0.665
Tl 0.692 0.123 0.166
Zn 0.276 0.393 0.833
Zn 0.722 0.446 0.001
Zn 0.277 0.555 0.002
Zn 0.723 0.608 0.169
Zn 0.276 0.724 0.167
Zn 0.723 0.278 0.834
Zn 0.279 0.891 0.332
Zn 0.724 0.943 0.502
Zn 0.275 0.057 0.500
Zn 0.720 0.110 0.669
Zn 0.278 0.226 0.665
Zn 0.721 0.775 0.335
Ag 0.311 0.044 0.000
Ag 0.691 0.956 0.001
Ag 0.311 0.547 0.503
Ag 0.693 0.288 0.334
Ag 0.304 0.713 0.669
Ag 0.692 0.452 0.498
Hg 0.312 0.378 0.337
Hg 0.308 0.878 0.836
Au 0.498 0.556 0.849
Au 0.500 0.276 0.986
Au 0.889 0.484 0.836
Au 0.113 0.350 0.999
Au 0.904 0.155 0.996
Au 0.099 0.680 0.837
Au 0.499 0.728 0.014
Au 0.500 0.447 0.154
Au 0.888 0.650 0.004
Au 0.115 0.515 0.167
Au 0.902 0.322 0.165
Au 0.097 0.846 0.004
Au 0.497 0.392 0.679
Au 0.503 0.605 0.323
Au 0.886 0.812 0.170
Au 0.117 0.186 0.831
Au 0.897 0.486 0.333
Au 0.104 0.514 0.668
Au 0.498 0.055 0.350
Au 0.499 0.774 0.487
Au 0.890 0.982 0.338
Au 0.115 0.848 0.499
Au 0.902 0.653 0.497
Au 0.100 0.178 0.336
Au 0.500 0.228 0.513
Au 0.500 0.948 0.653
Au 0.887 0.149 0.503
Au 0.114 0.016 0.665
Au 0.900 0.824 0.666
Au 0.100 0.347 0.503
Au 0.496 0.889 0.179
Au 0.502 0.109 0.823
Au 0.889 0.312 0.669
Au 0.113 0.685 0.333
Au 0.896 0.991 0.833
Au 0.104 0.011 0.168
Na has 9 Au at 2.83–3.11 Å; Tl has 9 Au at 2.89–3.10 Å; Zn has 9 Au at 2.66–2.90 Å; Ag has 9 Au at 2.83–3.10 Å; Hg has 9 Au at 2.86–3.08 Å; Au–Au contacts of 2.83–2.98 Å; Tl–Ag contacts of 2.82 Å.
